# A search for the voltage window for S36: Ca9Ge4Kr5O27

Its self-consistent runs, the preliminary ones and those for corrections included. Energies and band edges depend on the cutoff and k-points, and different programs and functionals share no zero
| Program | Functional | Cutoff (eV) | Cell | Å³/atom | k-points | Energy (eV) | Pressure (GPa) | Largest force (eV/Å) |
| --- | --- | --- | --- | --- | --- | --- | --- | --- |
| VASP | r2scan+rvv10 (spin) | 500 | Kr1 | 54.180 | 10 | −12.25009 |  | 0.0000 |
| VASP | r2scan+rvv10 | 600 | Kr1 | 43.948 | 8 | −12.26889 | 0.001 | 0.0000 |
| VASP | r2scan+rvv10 | 600 | Kr1 | 44.009 | 8 | −12.26890 | 0.000 | 0.0000 |
| VASP | r2scan+rvv10 | 600 | Kr1 | 44.009 | 22 | −12.26941 | −0.014 | 0.0000 |
| VASP | r2scan+rvv10 (spin) | 500 | O8 | 12.975 | 12 | −45.84282 |  | 0.6843 |
| VASP | r2scan+rvv10 (spin) | 600 | O8 | 16.455 | 12 | −46.56322 | 0.073 | 0.0369 |
| VASP | r2scan+rvv10 (spin) | 600 | O8 | 16.382 | 9 | −46.56355 | 0.006 | 0.0039 |
| VASP | r2scan+rvv10 | 500 | O8 | 16.382 | 9 | −40.87446 |  | 0.2175 |
| VASP | r2scan+rvv10 (spin) | 500 | O8 | 16.382 | 9 | −46.54379 |  | 0.1064 |
| VASP | r2scan+rvv10 (spin) | 500 | O8 | 16.382 | 9 | −46.54180 |  | 0.0977 |
| VASP | r2scan+rvv10 (spin) | 500 | O16 | 16.382 | 9 | −93.07050 |  | 0.0945 |
| VASP | r2scan+rvv10 (spin) | 500 | O16 | 16.382 | 10 | −93.08611 |  | 0.0901 |
| VASP | r2scan+rvv10 (spin) | 600 | O8 | 16.382 | 26 | −46.56329 | −0.103 | 0.0045 |
| VASP | r2scan+rvv10 (spin) | 500 | O8 | 12.975 | 24 | −45.84319 |  | 0.6848 |
| VASP | r2scan+rvv10 (spin) | 500 | O8 | 12.975 | 24 | −46.15198 |  | 0.6853 |
| VASP | r2scan+rvv10 (spin) | 500 | O16 | 12.975 | 22 | −92.15458 |  | 0.7489 |
| VASP | r2scan+rvv10 (spin) | 500 | Ca2O4 | 12.325 | 21 | −59.79426 |  | 0.1237 |
| VASP | r2scan+rvv10 | 600 | Ca2O4 | 12.144 | 18 | −59.81788 | 0.023 | 0.0125 |
| VASP | r2scan+rvv10 | 600 | Ca2O4 | 12.144 | 95 | −59.81779 | 0.030 | 0.0126 |
| VASP | r2scan+rvv10 (spin) | 500 | Ca8Ge4O16 | 14.464 | 6 | −319.04652 |  | 0.2041 |
| VASP | r2scan+rvv10 | 600 | Ca8Ge4O16 | 14.283 | 5 | −319.14020 | 0.009 | 0.0185 |
| VASP | r2scan+rvv10 | 600 | Ca8Ge4O16 | 14.283 | 16 | −319.14242 | −0.001 | 0.0193 |
| VASP | r2scan+rvv10 (spin) | 500 | Li2Ca1Ge1O4 | 10.900 | 12 | −76.19453 |  | 0.1866 |
| VASP | r2scan+rvv10 | 600 | Li2Ca1Ge1O4 | 10.710 | 9 | −76.23120 | −0.129 | 0.0099 |
| VASP | r2scan+rvv10 | 600 | Li2Ca1Ge1O4 | 10.710 | 30 | −76.23131 | −0.087 | 0.0091 |
| VASP | r2scan+rvv10 (spin) | 500 | Li1O8 | 10.888 | 21 | −52.28903 |  | 0.8004 |
| VASP | r2scan+rvv10 (spin) | 600 | Li1O8 | 11.528 | 33 | −53.21619 | −0.009 | 0.0412 |
| VASP | r2scan+rvv10 (spin) | 600 | Li1O8 | 11.477 | 27 | −53.21344 | 0.009 | 0.0147 |
| VASP | r2scan+rvv10 | 500 | Li1O8 | 11.477 | 27 | −51.26600 |  | 1.1289 |
| VASP | r2scan+rvv10 (spin) | 500 | Li1O8 | 11.477 | 27 | −53.18918 |  | 0.0921 |
| VASP | r2scan+rvv10 (spin) | 500 | Li1O8 | 11.477 | 27 | −53.14928 |  | 1.0804 |
| VASP | r2scan+rvv10 (spin) | 500 | Li1O8 | 11.477 | 27 | −52.98617 |  | 0.5140 |
| VASP | r2scan+rvv10 (spin) | 500 | Li1O8 | 11.477 | 27 | −53.18918 |  | 0.0949 |
| VASP | r2scan+rvv10 (spin) | 500 | Li1O8 | 11.477 | 27 | −53.18918 |  | 0.0946 |
| VASP | r2scan+rvv10 (spin) | 500 | Li2O16 | 11.477 | 18 | −105.88880 |  | 0.6265 |
| VASP | r2scan+rvv10 (spin) | 500 | Li1O8 | 11.477 | 33 | −53.18950 |  | 0.1026 |
| VASP | r2scan+rvv10 (spin) | 500 | Li2O16 | 11.477 | 17 | −106.40338 |  | 0.1122 |
| VASP | r2scan+rvv10 (spin) | 500 | Li1O8 | 11.477 | 33 | −53.19087 |  | 0.0997 |
| VASP | r2scan+rvv10 (spin) | 600 | Li1O8 | 11.612 | 17 | −53.34442 | 0.015 | 0.0175 |
| VASP | r2scan+rvv10 (spin) | 600 | Li1O8 | 11.617 | 17 | −53.34387 | −0.006 | 0.0146 |
| VASP | r2scan+rvv10 (spin) | 600 | Li1O8 | 11.617 | 55 | −53.34335 | −0.124 | 0.0557 |
| VASP | r2scan+rvv10 (spin) | 600 | Li1O8 | 11.617 | 121 | −53.34298 | −0.127 | 0.0480 |
| VASP | r2scan+rvv10 (spin) | 500 | Li1O8 | 10.888 | 44 | −52.41458 |  | 1.1096 |
| VASP | r2scan+rvv10 (spin) | 500 | Li1O8 | 10.888 | 44 | −52.41459 |  | 1.1096 |
| VASP | r2scan+rvv10 (spin) | 500 | Li1O8 | 10.888 | 44 | −52.35289 |  | 1.0443 |
| VASP | r2scan+rvv10 (spin) | 500 | Li1O8 | 10.888 | 44 | −52.41460 |  | 1.1097 |
| VASP | r2scan+rvv10 (spin) | 500 | Li1O8 | 11.617 | 46 | −52.87655 |  | 0.5869 |
| VASP | r2scan+rvv10 (spin) | 500 | Li1O8 | 11.617 | 46 | −53.32670 |  | 0.1002 |
| VASP | r2scan+rvv10 (spin) | 500 | Li1O8 | 11.617 | 46 | −53.04680 |  | 0.6130 |
| VASP | r2scan+rvv10 (spin) | 500 | Li2O16 | 11.617 | 25 | −106.66562 |  | 0.1034 |
